# Phonons of CuBr in DFT: Na9CaCu9Hg6Pd2Br36

Calculated with VASP (r²SCAN+rVV10) and phonopy.

## The displacements

| Run | Atom | Displacement (Å) | Energy above the undisplaced cell (meV) | Restoring force over displacement (eV/Å²) | Electronic steps |
| --- | --- | --- | --- | --- | --- |
| 1 | Cu 1 | −0.0053 −0.0107 −0.0160 | 0.54 | 2.650 | 13 |
| 2 | Br 21 | −0.0053 −0.0107 −0.0160 | 1.16 | 5.776 | 11 |
| 3 | Cu 1 | 0.0053 0.0107 0.0160 | 0.57 | 2.850 | 11 |
| 4 | Br 21 | 0.0053 0.0107 0.0160 | 1.13 | 5.557 | 12 |

## The run that the report quotes

```
DAV:   5    -0.484462641188E+03    0.55889E-02   -0.10093E-01  5320   0.206E+00    0.442E-01
DAV:   6    -0.484463928558E+03   -0.12874E-02   -0.20883E-02  4560   0.755E-01    0.204E-01
DAV:   7    -0.484464177973E+03   -0.24941E-03   -0.23300E-03  5112   0.318E-01    0.133E-01
DAV:   8    -0.484464215030E+03   -0.37057E-04   -0.74758E-04  4824   0.147E-01    0.601E-02
DAV:   9    -0.484464219772E+03   -0.47421E-05   -0.16196E-04  4744   0.104E-01    0.230E-02
DAV:  10    -0.484464223745E+03   -0.39731E-05   -0.49444E-05  5000   0.337E-02    0.214E-02
DAV:  11    -0.484464222803E+03    0.94197E-06   -0.51621E-06  3032   0.141E-02
   1 F= -.48446422E+03 E0= -.48446422E+03  d E =-.152360E-14
```

```
  FREE ENERGIE OF THE ION-ELECTRON SYSTEM (eV)
  ---------------------------------------------------
  free  energy   TOTEN  =      -484.46422280 eV

  energy  without entropy=     -484.46422280  energy(sigma->0) =     -484.46422280
 POSITION                                       TOTAL-FORCE (eV/Angst)
 -----------------------------------------------------------------------------------
      0.00000     -0.00000      0.00000        -0.028026     -0.027277     -0.026195
     -2.81189    -14.05944     -5.62378         0.017725     -0.015712     -0.015284
     -2.81189    -11.24755     -2.81189        -0.000349      0.001348      0.001224
     -2.81189     -8.43566     -0.00000         0.000299     -0.000157     -0.000095
     -5.62378    -11.24755     -5.62378        -0.000541      0.000311      0.000170
     -5.62378     -8.43566     -2.81189         0.000789     -0.000076      0.000111
     -0.00000     -5.62378     -5.62378        -0.008206      0.010249     -0.006685
      0.00000     -2.81189     -2.81189         0.000958      0.000619      0.001782
      2.81189     -5.62378     -2.81189         0.000284     -0.000641      0.000676
      0.00000     -8.43566     -8.43566        -0.000247      0.000713     -0.000130
      0.00000    -14.05944     -8.43566         0.000616      0.001132      0.002174
     -0.00000    -11.24755     -5.62378        -0.000004      0.000927     -0.000040
      0.00000     -8.43566     -2.81189        -0.000031     -0.000178      0.000692
      0.00000     -5.62378     -0.00000         0.000003      0.000013     -0.000073
     -2.81189     -8.43566     -5.62378        -0.000221      0.000240     -0.000198
     -2.81189     -5.62378     -2.81189         0.000216     -0.000066      0.000364
     -5.62378     -5.62378     -0.00000        -0.000098     -0.000047      0.000954
      2.81189    -11.24755     -8.43566         0.000547      0.000069     -0.000798
      2.81189     -8.43566     -5.62378        -0.000361      0.000658      0.000222
     -2.81189     -2.81189     -0.00000         0.000178      0.000074      0.000941
     -9.84695     -9.85230     -4.23387         0.033326      0.061950      0.091669
     -1.40594    -12.65350     -4.21783        -0.001028     -0.009120     -0.009035
     -1.40594     -9.84161     -1.40594        -0.007868     -0.000531     -0.008249
     -4.21783    -12.65350     -7.02972         0.002368     -0.002211     -0.000923
     -4.21783     -9.84161     -4.21783        -0.000476     -0.000068     -0.000679
     -4.21783     -7.02972     -1.40594        -0.000104     -0.000478     -0.000312
      1.40594     -4.21783     -4.21783        -0.007170     -0.001567     -0.007865
     -7.02972     -7.02972      1.40594        -0.000117     -0.009785     -0.009551
      4.21783     -4.21783     -1.40594        -0.000058     -0.000134     -0.000388
      1.40594     -7.02972     -7.02972         0.001862     -0.001297     -0.001053
      1.40594    -12.65350     -7.02972        -0.005266     -0.005061     -0.001398
      1.40594     -9.84161     -4.21783         0.000047      0.000129     -0.000817
      1.40594     -7.02972     -1.40594        -0.000512      0.001835     -0.001334
     -1.40594     -9.84161     -7.02972         0.000007     -0.000209      0.000233
     -1.40594     -7.02972     -4.21783         0.000011      0.002230     -0.002007
     -1.40594     -4.21783     -1.40594         0.000254     -0.000005     -0.000459
     -4.21783     -4.21783      1.40594         0.003493     -0.001415     -0.002641
      4.21783     -9.84161     -7.02972         0.003639     -0.000484     -0.003792
      4.21783     -7.02972     -4.21783        -0.000078     -0.000288     -0.000700
     -4.21783     -7.02972     -7.02972        -0.005861     -0.005689     -0.000512
 -----------------------------------------------------------------------------------
    total drift:                               -0.000833      0.000143      0.000807
```

## Frequencies at the wave vectors that the supercell holds, in THz

(0.350, 0.300, 0.450): 0.92 1.21 3.08 4.60 4.74 5.24

(0.500, 0.000, 0.500): 1.07 1.07 3.78 4.94 5.11 5.11

(−0.300, −0.400, −0.100): 1.09 1.22 3.07 4.74 4.84 5.08

(0.400, 0.200, −0.200): 1.21 1.41 3.58 4.74 5.02 5.30

(0.250, −0.500, −0.250): 1.29 1.41 3.74 4.68 5.14 5.31

Further known sources of error: the phonons' missing dipole–dipole term.
